# The study of self-trapping for S29: Mg5Sn4O2F14

Its other runs
| Program | Run | Functional | Cutoff or basis | Atoms | k-mesh | Energy (eV) | Levels round the gap (eV) |
| --- | --- | --- | --- | --- | --- | --- | --- |
| VASP | supercell | pbesol | 420 eV | 100 | one point | −537.34908 | 1.718 1.883 4.808 5.018 |
| VASP | supercell | r2scan+rvv10 | 420 eV | 100 | one point | −981.28263 | 2.330 2.593 5.912 6.108 |
| VASP | supercell distorted for a carrier | pbesol | 420 eV | 100 | one point | −536.50210 | 1.888 3.205 4.804 4.975 |
| VASP | supercell distorted for a carrier | pbesol | 420 eV | 100 | one point | −537.20573 | 1.807 2.104 4.951 5.090 |
| VASP | supercell distorted for a carrier | pbesol | 420 eV | 100 | one point | −537.04209 | 1.906 2.260 5.000 5.160 |
| VASP | supercell distorted for a carrier | pbesol | 420 eV | 100 | one point | −536.68568 | 1.946 2.778 4.892 5.099 |
| VASP | supercell distorted for a carrier | pbesol | 420 eV | 100 | one point | −536.62522 | 1.892 2.764 4.824 4.989 |
| VASP | supercell distorted for a carrier | pbesol | 420 eV | 100 | one point | −536.95729 | 1.871 2.143 4.921 5.108 |
| VASP | supercell distorted for a carrier | pbesol | 420 eV | 100 | one point | −536.49474 | 1.885 3.212 4.807 4.977 |
| VASP | supercell distorted for a carrier | r2scan+rvv10 | 420 eV | 100 | one point | −980.32765 | 2.591 3.987 5.888 6.068 |
| VASP | supercell distorted for a carrier | r2scan+rvv10 | 420 eV | 100 | one point | −980.66689 | 2.637 3.364 6.019 6.194 |
| VASP | supercell | pbesol | 420 eV | 100 | one point | −537.34738 | 1.717 1.882 4.808 5.022 |
| VASP | supercell | pbesol | 420 eV | 100 | one point | −537.34736 | 1.722 1.889 4.807 5.015 |
| VASP | supercell distorted for a carrier | pbesol | 420 eV | 100 | one point | −536.95233 | 2.207 2.417 4.831 4.999 |
| VASP | supercell distorted for a carrier | r2scan+rvv10 | 420 eV | 100 | one point | −980.85183 | 2.882 3.070 5.910 6.075 |
